# A search for the first reaction for F1-1: K2Ti3Al4SN8

Its self-consistent runs, the preliminary ones and those for corrections included. Energies and band edges depend on the cutoff and k-points, and different programs and functionals share no zero
| Program | Functional | Cutoff (eV) | Cell | Å³/atom | k-points | Energy (eV) | Pressure (GPa) | Largest force (eV/Å) |
| --- | --- | --- | --- | --- | --- | --- | --- | --- |
| VASP | r2scan+rvv10 (spin) | 500 | N4 | 22.291 | 15 | −36.05273 |  | 0.8849 |
| VASP | r2scan+rvv10 | 600 | N4 | 20.298 | 9 | −36.10098 | 0.019 | 0.0264 |
| VASP | r2scan+rvv10 | 600 | N4 | 20.013 | 9 | −36.10137 | 0.050 | 0.0315 |
| VASP | r2scan+rvv10 | 600 | N4 | 20.013 | 39 | −36.10162 | −0.013 | 0.0309 |
| VASP | r2scan+rvv10 (spin) | 500 | Al2N2 | 10.408 | 21 | −38.05245 |  | 0.0016 |
| VASP | r2scan+rvv10 | 600 | Al2N2 | 10.348 | 15 | −38.04971 | 0.057 | 0.0006 |
| VASP | r2scan+rvv10 | 600 | Al2N2 | 10.348 | 56 | −38.05494 | 0.065 | 0.0033 |
| VASP | r2scan+rvv10 (spin) | 500 | K2S1 | 33.554 | 8 | −27.95380 |  | 0.0000 |
| VASP | r2scan+rvv10 | 600 | K2S1 | 33.127 | 4 | −27.95543 | −0.007 | 0.0000 |
| VASP | r2scan+rvv10 | 600 | K2S1 | 33.127 | 16 | −27.95794 | 0.028 | 0.0000 |
| VASP | r2scan+rvv10 (spin) | 500 | Ti8N9 | 9.899 | 18 | −233.16408 |  | 0.4894 |
| VASP | r2scan+rvv10 | 600 | Ti8N9 | 9.785 | 31 | −233.29630 | 0.032 | 0.0178 |
| VASP | r2scan+rvv10 (spin) | 500 | Ti8N9 | 9.785 | 74 | −233.20697 |  | 0.0440 |
| VASP | r2scan+rvv10 | 500 | Ti8N9 | 9.785 | 74 | −233.20697 |  | 0.0424 |
| VASP | r2scan+rvv10 | 600 | Ti8N9 | 9.785 | 146 | −233.30367 | 0.005 | 0.0465 |
| VASP | r2scan+rvv10 | 600 | C1O2 | 650.000 | 1 | −25.19194 | −0.000 | 0.0065 |
| VASP | r2scan+rvv10 | 600 | C1O2 | 650.000 | 1 | −25.19194 | −0.000 | 0.0066 |
| VASP | r2scan+rvv10 (spin) | 500 | C4O8 | 17.268 | 4 | −101.83379 |  | 0.3835 |
| VASP | r2scan+rvv10 | 600 | C4O8 | 13.412 | 4 | −102.13508 | −0.073 | 0.0234 |
| VASP | r2scan+rvv10 | 600 | C4O8 | 13.446 | 4 | −102.13466 | −0.009 | 0.0006 |
| VASP | r2scan+rvv10 | 600 | C4O8 | 13.446 | 15 | −102.13500 | −0.185 | 0.0004 |
| VASP | r2scan+rvv10 (spin) | 500 | C4O8 | 14.733 | 6 | −102.00402 |  | 0.3249 |
| VASP | r2scan+rvv10 | 600 | C4O8 | 13.441 | 4 | −102.13432 | −0.039 | 0.0099 |
| VASP | r2scan+rvv10 | 600 | C4O8 | 13.441 | 15 | −102.13514 | −0.208 | 0.0097 |
| VASP | r2scan+rvv10 (spin) | 500 | C2O4 | 14.759 | 18 | −50.96311 |  | 0.3321 |
| VASP | r2scan+rvv10 | 600 | C2O4 | 13.429 | 15 | −51.01568 | −0.078 | 0.0307 |
| VASP | r2scan+rvv10 | 600 | C2O4 | 13.429 | 60 | −51.01582 | −0.233 | 0.0301 |
| VASP | r2scan+rvv10 (spin) | 500 | Al4O6 | 8.514 | 13 | −95.09788 |  | 0.0292 |
| VASP | r2scan+rvv10 | 600 | Al4O6 | 8.441 | 10 | −95.10422 | 0.030 | 0.0027 |
| VASP | r2scan+rvv10 | 600 | Al4O6 | 8.441 | 32 | −95.10554 | 0.064 | 0.0028 |
| VASP | r2scan+rvv10 (spin) | 500 | K2C1N2 | 17.925 | 24 | −47.31213 |  | 0.1723 |
| VASP | r2scan+rvv10 | 600 | K2C1N2 | 17.454 | 14 | −47.33508 | 0.081 | 0.0268 |
| VASP | r2scan+rvv10 | 600 | K2C1N2 | 17.454 | 78 | −47.33521 | 0.041 | 0.0271 |
| VASP | r2scan+rvv10 (spin) | 500 | K12C24N36 | 15.065 | 5 | −678.31900 |  | 0.2665 |
| VASP | r2scan+rvv10 | 600 | K12C24N36 | 14.508 | 4 | −678.75969 | 0.013 | 0.0143 |
| VASP | r2scan+rvv10 | 600 | K12C24N36 | 14.508 | 9 | −678.76111 | −0.114 | 0.0130 |
| VASP | r2scan+rvv10 (spin) | 500 | K32Ti8S32 | 29.650 | 2 | −743.69233 |  | 0.0394 |
| VASP | r2scan+rvv10 | 600 | K32Ti8S32 | 28.919 | 2 | −743.94832 | −0.009 | 0.0054 |
| VASP | r2scan+rvv10 | 600 | K32Ti8S32 | 28.919 | 4 | −743.95043 | 0.054 | 0.0047 |
| VASP | r2scan+rvv10 (spin) | 500 | Ti9N10 | 9.863 | 19 | −261.13747 |  | 0.4060 |
| VASP | r2scan+rvv10 | 600 | Ti9N10 | 9.748 | 31 | −261.31591 | 0.153 | 0.0110 |
| VASP | r2scan+rvv10 (spin) | 500 | Ti9N10 | 9.748 | 71 | −261.20587 |  | 0.0686 |
| VASP | r2scan+rvv10 | 500 | Ti9N10 | 9.748 | 71 | −261.20587 |  | 0.0682 |
| VASP | r2scan+rvv10 | 600 | Ti9N10 | 9.748 | 128 | −261.29892 | 0.051 | 0.0661 |
| VASP | r2scan+rvv10 (spin) | 500 | Ti6N7 | 10.022 | 12 | −177.01141 |  | 0.2201 |
| VASP | r2scan+rvv10 | 600 | Ti6N7 | 9.897 | 15 | −177.16052 | 0.003 | 0.0056 |
| VASP | r2scan+rvv10 (spin) | 500 | Ti6N7 | 9.897 | 34 | −177.10885 |  | 0.0739 |
| VASP | r2scan+rvv10 | 500 | Ti6N7 | 9.897 | 34 | −177.10885 |  | 0.0733 |
| VASP | r2scan+rvv10 | 600 | Ti6N7 | 9.897 | 59 | −177.18056 | −0.034 | 0.0271 |
| VASP | r2scan+rvv10 (spin) | 500 | Ti10N11 | 9.830 | 19 | −289.10366 |  | 0.3773 |
| VASP | r2scan+rvv10 | 600 | Ti10N11 | 9.714 | 23 | −289.28866 | 0.073 | 0.0089 |
| VASP | r2scan+rvv10 (spin) | 500 | Ti10N11 | 9.714 | 62 | −289.14087 |  | 0.0609 |
| VASP | r2scan+rvv10 | 500 | Ti10N11 | 9.714 | 62 | −289.14087 |  | 0.0609 |
| VASP | r2scan+rvv10 | 600 | Ti10N11 | 9.714 | 122 | −289.24533 | 0.063 | 0.0514 |
